# Phonons of TlBi in DFT: Tl4Bi3Sb13

Calculated with VASP (r²SCAN+rVV10) and phonopy.

## The displacements

| Run | Atom | Displacement (Å) | Energy above the undisplaced cell (meV) | Restoring force over displacement (eV/Å²) | Electronic steps |
| --- | --- | --- | --- | --- | --- |
| 1 | Tl 1 | 0.0123 0.0123 0.0100 | 0.36 | 1.793 | 10 |
| 2 | Bi 17 | 0.0123 0.0123 0.0100 | 0.29 | 1.492 | 10 |
| 3 | Tl 1 | −0.0123 −0.0123 −0.0100 | 0.36 | 1.768 | 10 |
| 4 | Bi 17 | −0.0123 −0.0123 −0.0100 | 0.29 | 1.482 | 10 |

## The run that the report quotes

```
DAV:   4    -0.176752142258E+04   -0.59055E-02   -0.82374E-03  9024   0.735E-01    0.190E-01
DAV:   5    -0.176752287897E+04   -0.14564E-02   -0.29929E-03  8752   0.297E-01    0.416E-02
DAV:   6    -0.176752296851E+04   -0.89540E-04   -0.17880E-04  8920   0.114E-01    0.215E-02
DAV:   7    -0.176752300731E+04   -0.38802E-04   -0.70524E-05  8536   0.518E-02    0.797E-03
DAV:   8    -0.176752302071E+04   -0.13400E-04   -0.55278E-06  6120   0.269E-02    0.316E-03
DAV:   9    -0.176752302659E+04   -0.58818E-05   -0.76116E-07  3600   0.889E-03    0.882E-04
DAV:  10    -0.176752302621E+04    0.38790E-06   -0.44908E-07  3520   0.583E-03
   1 F= -.17675230E+04 E0= -.17674803E+04  d E =-.855158E-01
```

```
  FREE ENERGIE OF THE ION-ELECTRON SYSTEM (eV)
  ---------------------------------------------------
  free  energy   TOTEN  =     -1767.52302621 eV

  energy  without entropy=    -1767.43751041  energy(sigma->0) =    -1767.48026831
 POSITION                                       TOTAL-FORCE (eV/Angst)
 -----------------------------------------------------------------------------------
      1.69639      1.69639      0.00997        -0.023913     -0.023913     -0.013122
      5.05238      1.68413      0.00000         0.011109     -0.001934     -0.001872
      8.42064      1.68413      0.00000         0.000043      0.000733     -0.000019
      5.05238     -5.05238     -5.48201         0.010753     -0.001567     -0.001659
      8.42064     -1.68413     -5.48201        -0.001934      0.011109     -0.001872
      5.05238      5.05238      0.00000         0.001831      0.001831     -0.000187
      1.68413     -1.68413     -5.48201        -0.000893     -0.000241      0.000679
      5.05238     -1.68413     -5.48201        -0.000098     -0.000241     -0.000077
      8.42064      1.68413     -5.48201         0.000733      0.000043     -0.000019
      5.05238     -5.05238    -10.96403        -0.000241     -0.000893      0.000679
      1.68413      1.68413     -5.48201        -0.000706     -0.000706      0.002015
      5.05238      1.68413     -5.48201         0.000173     -0.001109      0.000778
      1.68413     -1.68413    -10.96403        -0.001567      0.010753     -0.001659
      5.05238     -1.68413    -10.96403        -0.000241     -0.000098     -0.000077
      8.42064     -1.68413    -10.96403        -0.001109      0.000173      0.000778
      5.05238      5.05238     -5.48201         0.001917      0.001917      0.000039
      0.00000      0.00000     -8.22302        -0.000326     -0.000326     -0.001324
      3.36826      0.00000     -8.22302         0.000918     -0.003023      0.001871
      6.73651      0.00000     -8.22302         0.000762     -0.000210     -0.000108
     10.10477     -0.00000     -8.22302        -0.000254     -0.000151      0.000454
      6.73651     -3.36826     -2.74101        -0.003023      0.000918      0.001871
      3.36826      3.36826      2.74101         0.003011      0.003011      0.005198
      6.73651      3.36826      2.74101         0.001166      0.000760     -0.000674
      3.36826     -3.36826     -2.74101        -0.000082      0.000865     -0.000120
      6.73651      0.00000     -2.74101        -0.000210      0.000762     -0.000108
     10.10477     -0.00000     -2.74101         0.000760      0.001166     -0.000674
      0.00000      0.00000     -2.74101         0.002824      0.002824      0.005329
      3.36826      0.00000     -2.74101        -0.002432      0.000607      0.002270
      6.73651      3.36826     -2.74101        -0.000151     -0.000254      0.000454
      3.36826     -3.36826     -8.22302         0.000865     -0.000082     -0.000120
      6.73651     -3.36826     -8.22302         0.000607     -0.002432      0.002270
      3.36826      3.36826     -2.74101        -0.000291     -0.000291     -0.000994
 -----------------------------------------------------------------------------------
    total drift:                               -0.000224     -0.000224     -0.000256
```

## Frequencies at the wave vectors that the supercell holds, in THz

(0.500, 0.500, 0.000): 1.43i 1.43i 0.89 0.94 1.92 1.92

(0.250, 0.500, 0.500): 1.14i 0.97 1.21 1.42 1.87 2.18

(0.500, 0.000, 0.000): 0.13i 0.94 1.14 1.14 1.19 2.30

(0.250, 0.000, 0.500): 0.42 0.93 1.09 1.17 1.70 2.10

(−0.250, −0.250, 0.000): 0.73 1.39 1.64 1.65 1.82 2.07
